# Optical properties: TaVAu2O6, polymorph S6

The nominal charges in TaVAu2O6 are Ta +5, V +5, Au +1 and O -2.

Optical properties of TaVAu2O6 in polymorph S6
Structure: S6 (Cm), 40 atoms
Method: independent electrons in r²SCAN+rVV10, shifted by 0.64 eV to HSE06's gap
Left out: excitons, local fields (not in the ±; a field response has them), transitions that need a phonon, spin–orbit coupling in the spectrum, bands over 24 eV up
Not converged: absorption just above the edge, and so its onset and a film's efficiency
Not converged with the k-mesh: the birefringence


VASP, diagonal of the static dielectric tensor before the shift (principal values and birefringence use the whole tensor)
     E(ev)        X           Y           Z
    0.000000    7.671717    8.716446    8.121165

VASP, HSE06's levels at the band edges (eV)
 k-point     6 :       0.4000    0.0000    0.5000
  band No.  band energies     occupation
    199       4.7425      2.00000
    200       4.8909      2.00000
    201       6.5491      0.00000
    202       6.7728      0.00000

Direct transitions in r²SCAN+rVV10, with oscillator strengths f along x, y, z
lowest: 1.021 eV at (0.4, 0, 0.5), (Au d 66% and O p 16%) → (V d 51%, Ta d 16%, O p 12% and Au d 10%), f = 0.1525, 0.0000, 0.0071

First and highest prominent peaks of the mean ε₂ below 12 eV
2.80 eV: 6.66, Au d → V d 40% and Au d → O p 11%
5.60 eV: 7.93, O p → V d 20% and Au d → V d 19%

Colour of daylight after 10 µm (CIELAB)
after the shift: L* 1, a* 5, b* 1
with no shift: L* 0, a* 0, b* 0

Values (± is the change between k-meshes, and at least the last digit)
Gap in r²SCAN+rVV10 (eV): 1.02
Gap in HSE06 (eV): 1.66 ± 0.02
Least direct gap after the shift (eV): 1.66 ± 0.02
Gap in HSE06 with r²SCAN's spin–orbit change (eV): 1.58 ± 0.02
Mean electronic permittivity after the shift: 7.20 ± 0.13
Most that the missing bands could add to it, by the sum rule: 0.91
Mean permittivity with no shift: 8.17
Mean index at 1064 nm: 2.778 ± 0.030
Birefringence at 1064 nm without local fields: 0.180 ± 0.067
Energy at which absorption first reaches 1 per µm (eV): 1.95 ± 0.09
Absorption 0.5 eV above the least direct gap (1/µm): 4.6 ± 1.0
Exciton's radius in the hydrogen model (Å): 5.7 (under the model's least radius, 8; binding: no value)
Ideal solar efficiency of a 500 nm film (%): 20.8 ± 3.1
Solar limit of a perfect absorber with the same gap (%): 29.8 ± 0.4





Wall time and hardware
Rough PBE steps, only to start the orbitals (for the spectrum), in VASP at 600 eV, 40 atoms of S6 (Cm), 5 k-points, 236 bands: 528 s on 16 CPU cores (AMD EPYC)
r²SCAN+rVV10, self-consistent (for the spectrum), in VASP at 600 eV, 40 atoms of S6 (Cm), 5 k-points, 236 bands: 602 s on 16 CPU cores (AMD EPYC)
r²SCAN+rVV10, dielectric function at the held density (for the spectrum), in VASP at 600 eV, 40 atoms of S6 (Cm), 6 k-points, 360 bands: 383 s on 16 CPU cores (AMD EPYC)
r²SCAN+rVV10, dielectric function at the held density (for the spectrum), in VASP at 600 eV, 40 atoms of S6 (Cm), 20 k-points, 368 bands: 1348 s on 16 CPU cores (AMD EPYC)
r²SCAN+rVV10, dipoles at single k-points at the held density (for the spectrum), in VASP at 600 eV, 40 atoms of S6 (Cm), 3 k-points, 256 bands: 287 s on 16 CPU cores (AMD EPYC)
Rough PBE steps, only to start the orbitals (for HSE06's gap), in VASP at 500 eV, 40 atoms of S6 (Cm), 5 k-points, 236 bands: 180 s on 16 CPU cores (AMD EPYC)
r²SCAN, self-consistent (for HSE06's gap), in VASP at 500 eV, 40 atoms of S6 (Cm), 5 k-points, 236 bands: 248 s on 16 CPU cores (AMD EPYC)
r²SCAN, continued with the band edges' points (for HSE06's gap), in VASP at 500 eV, 40 atoms of S6 (Cm), 6 k-points, 236 bands: 187 s on 16 CPU cores (AMD EPYC)
HSE06, self-consistent from converged r²SCAN orbitals (for HSE06's gap), in VASP at 500 eV, 40 atoms of S6 (Cm), 6 k-points, 232 bands: 11328 s on 16 CPU cores (AMD EPYC)
Rough PBE steps, only to start the orbitals (for the error bar of HSE06's gap), in VASP at 500 eV, 40 atoms of S6 (Cm), 4 k-points, 236 bands: 61 s on 16 CPU cores (AMD EPYC)
r²SCAN, self-consistent (for the error bar of HSE06's gap), in VASP at 500 eV, 40 atoms of S6 (Cm), 4 k-points, 236 bands: 88 s on 16 CPU cores (AMD EPYC)
r²SCAN, continued with the band edges' points (for the error bar of HSE06's gap), in VASP at 500 eV, 40 atoms of S6 (Cm), 5 k-points, 236 bands: 71 s on 16 CPU cores (AMD EPYC)
HSE06, self-consistent from converged r²SCAN orbitals (for the error bar of HSE06's gap), in VASP at 500 eV, 40 atoms of S6 (Cm), 5 k-points, 240 bands: 2085 s on 16 CPU cores (AMD EPYC)
Rough PBE steps, only to start the orbitals (for the spin–orbit change), in VASP at 500 eV, 40 atoms of S6 (Cm), 4 k-points, 236 bands: 124 s on 16 CPU cores (AMD EPYC)
r²SCAN, self-consistent (for the spin–orbit change), in VASP at 500 eV, 40 atoms of S6 (Cm), 4 k-points, 236 bands: 189 s on 16 CPU cores (AMD EPYC)
r²SCAN, continued with the band edges' points (for the spin–orbit change), in VASP at 500 eV, 40 atoms of S6 (Cm), 5 k-points, 236 bands: 190 s on 16 CPU cores (AMD EPYC)
Rough PBE steps, only to start the orbitals of spinors (for the spin–orbit change), in VASP at 500 eV, 40 atoms of S6 (Cm), 4 k-points, 472 bands: 559 s on 16 CPU cores (AMD EPYC)
r²SCAN with spin–orbit coupling, self-consistent (for the spin–orbit change), in VASP at 500 eV, 40 atoms of S6 (Cm), 4 k-points, 472 bands: 1220 s on 16 CPU cores (AMD EPYC)
r²SCAN with spin–orbit coupling, continued with the band edges' points (for the spin–orbit change), in VASP at 500 eV, 40 atoms of S6 (Cm), 5 k-points, 472 bands: 833 s on 16 CPU cores (AMD EPYC)

Further known sources of error: the limited number of empty bands; the mesh of k-points or wave vectors.
